# Searches of neighbouring compositions: KSe5Br3N4O3

DFT here is VASP in r²SCAN+rVV10. “The potential” is a learned interatomic potential.

K2Se8Br6N6O5, as DFT relaxed it:
P1; a 7.169, b 8.536, c 12.272, α 79.9, β 84.5, γ 72.4
K 0.491 0.056 0.345
K 0.045 0.190 0.567
Se 0.009 0.871 0.410
Se 0.918 0.710 0.992
Se 0.160 0.481 0.088
Se 0.647 0.954 0.620
Se 0.360 0.478 0.658
Se 0.476 0.530 0.465
Se 0.837 0.618 0.846
Se 0.021 0.273 0.143
Br 0.150 0.764 0.690
Br 0.226 0.447 0.384
Br 0.795 0.359 0.293
Br 0.739 0.606 0.569
Br 0.679 0.156 0.749
Br 0.555 0.530 0.918
N 0.417 0.823 0.197
N 0.600 0.120 0.105
N 0.168 0.090 0.831
N 0.711 0.108 0.036
N 0.213 0.089 0.914
N 0.330 0.793 0.139
O 0.879 0.920 0.300
O 0.194 0.385 0.658
O 0.151 0.992 0.397
O 0.428 0.038 0.575
O 0.788 0.020 0.511
K has 8 or 9 Br/N/O at 2.65–3.81 Å; Se has 0 to 2 Br/O at 1.62–2.66 Å; N–N contacts of 1.10 Å; Se–Se contacts of 2.26–2.44 Å.

The relaxation of K2Se8Br6N6O5 on the coarser k-mesh, printed by the script:
step   energy/eV  volume/Å³  force/(eV/Å)  pressure/GPa  cycles
   1  -304.04841     711.12        0.6816         0.609      11
   2  -304.03915    696.989        0.6821         0.827      10
   3  -304.11328    709.896        0.2124         0.047      12
   4  -304.11883    709.268        0.2569        -0.135      11
   5  -304.13113    710.794        0.0621        -0.076      12
   6  -304.13099    708.066        0.1911         0.028      11
   7  -304.14121    708.075        0.1066         -0.01      11
   8  -304.14485    707.007        0.2893        -0.055      10
   9  -304.15109    706.796        0.1756        -0.059      10
  10   -304.1574    705.382        0.6447        -0.179      11
  11  -304.15832     704.87        0.3641         0.064      11
  12  -304.16134    704.624        0.1917        -0.013      10
  13  -304.16287    704.695        0.3081         -0.06      11
  14  -304.16276    704.072        0.5342        -0.092      10
  15   -304.1645    704.774        0.1659         0.021      12
  16  -304.16564    704.201        0.2229        -0.037      10
  17  -304.16628    704.199        0.1893        -0.037      10
  18  -304.16686    704.129        0.1303        -0.025      10
  19  -304.16768    704.188        0.0798        -0.012      10
  20  -304.16679    702.604        0.6757        -0.105      10
  21  -304.16853    702.472        0.3265         0.023      10
  22  -304.16951    701.372        0.4563        -0.014      10
  23     -304.17     702.86        0.3187        -0.013      11
  24  -304.17021     703.64         0.249          0.02      10
  25  -304.17084    703.346         0.156        -0.037      10
  26  -304.17109    702.386        0.1982        -0.022      10
  27  -304.17136    702.337        0.1001         -0.01      11
  28  -304.17147     703.37        0.0523        -0.026      10
  29  -304.17158    702.976        0.0747        -0.026      11
  30  -304.17168    702.001        0.0605         0.005      10
  31  -304.17178    701.708        0.1086        -0.011      10
  32  -304.17178    702.343        0.0783         0.004      10
  33  -304.17177    703.278        0.0746         0.013      11
  34  -304.17042    707.252        0.0703        -0.071      12
  35  -304.17165    703.983        0.0317        -0.035      10

VASP's OSZICAR for K2Se8Br6N6O5, on the final 4×3×2 k-mesh:
       N       E                     dE             d eps       ncg     rms          rms(c)
DAV:   1    -0.304207666065E+03   -0.30421E+03   -0.34295E+00  4144   0.117E+01    0.154E+00
DAV:   2    -0.304169672151E+03    0.37994E-01   -0.40470E-01  4984   0.393E+00    0.971E-01
DAV:   3    -0.304167970054E+03    0.17021E-02   -0.67711E-02  4832   0.109E+00    0.698E-01
DAV:   4    -0.304165281624E+03    0.26884E-02   -0.20474E-02  5544   0.110E+00    0.255E-01
DAV:   5    -0.304163539475E+03    0.17421E-02   -0.77057E-03  4880   0.514E-01    0.140E-01
DAV:   6    -0.304163464273E+03    0.75203E-04   -0.22514E-03  5296   0.214E-01    0.706E-02
DAV:   7    -0.304163134053E+03    0.33022E-03   -0.49806E-04  4984   0.137E-01    0.344E-02
DAV:   8    -0.304163050018E+03    0.84035E-04   -0.23775E-04  4984   0.772E-02    0.190E-02
DAV:   9    -0.304163042075E+03    0.79430E-05   -0.10611E-04  4720   0.408E-02    0.116E-02
DAV:  10    -0.304163046636E+03   -0.45609E-05   -0.21284E-05  3232   0.247E-02
   1 F= -.30416305E+03 E0= -.30416305E+03  d E =-.139486E-21

K2Se7Br4N6O4, as DFT relaxed it:
P1; a 9.114, b 9.521, c 14.761, α 82.9, β 86.4, γ 68.5
K 0.940 0.688 0.533
K 0.689 0.141 0.658
K 0.371 0.364 0.458
K 0.488 0.872 0.373
Se 0.763 0.052 0.411
Se 0.584 0.557 0.579
Se 0.250 0.368 0.689
Se 0.326 0.027 0.982
Se 0.308 0.586 0.132
Se 0.687 0.492 0.038
Se 0.625 0.659 0.911
Se 0.587 0.910 0.952
Se 0.958 0.781 0.003
Se 0.227 0.660 0.979
Se 0.929 0.038 0.008
Se 0.303 0.344 0.167
Se 0.924 0.804 0.265
Se 0.862 0.159 0.866
Br 0.565 0.177 0.152
Br 0.102 0.086 0.777
Br 0.285 0.952 0.138
Br 0.218 0.718 0.369
Br 0.969 0.402 0.050
Br 0.809 0.480 0.695
Br 0.705 0.751 0.198
Br 0.452 0.401 0.791
N 0.551 0.898 0.698
N 0.921 0.823 0.738
N 0.169 0.885 0.585
N 0.006 0.714 0.768
N 0.252 0.921 0.540
N 0.466 0.841 0.711
N 0.696 0.409 0.270
N 0.979 0.256 0.528
N 0.166 0.114 0.331
N 0.038 0.331 0.494
N 0.045 0.181 0.311
N 0.599 0.420 0.320
O 0.366 0.220 0.638
O 0.569 0.100 0.413
O 0.613 0.394 0.540
O 0.651 0.659 0.501
O 0.214 0.514 0.609
O 0.820 0.988 0.517
O 0.816 0.850 0.369
O 0.914 0.967 0.213
K has 6 or 7 Br/N/O at 2.64–3.46 Å; Se has 0 to 3 Br/O at 1.62–2.40 Å; N–N contacts of 1.10 Å; Se–Se contacts of 2.26–2.44 Å.

The relaxation of K2Se7Br4N6O4 on the coarser k-mesh, printed by the script:
step   energy/eV  volume/Å³  force/(eV/Å)  pressure/GPa  cycles
   1  -512.93728   1194.457        0.7032         0.549      10
   2  -512.92891   1170.724        0.7143         0.758      11
   3   -513.0268   1189.214         0.182         0.122      10
   4  -513.03192   1185.767         0.124        -0.059      10
   5  -513.04292   1186.772        0.0824        -0.028      11
   6  -513.03949   1186.159        0.0993         0.011      11
   7  -513.04675    1186.37        0.0467        -0.022      10
   8  -513.04768   1182.901        0.0741        -0.003      10
   9  -513.04982    1181.95        0.0974        -0.016      10
  10  -513.05254   1181.471        0.1846        -0.027      10
  11  -513.05443   1183.074         0.279         -0.06      11
  12  -513.05589    1184.07        0.0971        -0.044      11
  13  -513.05664   1183.636        0.1998         0.029      10
  14  -513.05777   1180.857        0.2872        -0.013      10
  15  -513.05858   1181.284        0.0519        -0.003      10
  16  -513.05931   1182.986        0.0823        -0.031      10
  17  -513.05977   1182.284        0.0645         -0.02      10
  18  -513.06006   1180.773        0.0547        -0.005      10
  19  -513.06036   1180.642        0.0743        -0.004      11
  20  -513.06036   1182.041        0.0544        -0.005      14
  21  -513.06042   1182.643        0.0343         0.004      11

VASP's OSZICAR for K2Se7Br4N6O4, on the final 3×3×2 k-mesh:
       N       E                     dE             d eps       ncg     rms          rms(c)
DAV:   1    -0.513107726901E+03   -0.51311E+03   -0.59962E+00  4944   0.119E+01    0.206E+00
DAV:   2    -0.513063869513E+03    0.43857E-01   -0.56436E-01  6464   0.387E+00    0.143E+00
DAV:   3    -0.513065552104E+03   -0.16826E-02   -0.85015E-02  5872   0.911E-01    0.863E-01
DAV:   4    -0.513064761676E+03    0.79043E-03   -0.17424E-02  6688   0.888E-01    0.299E-01
DAV:   5    -0.513063584511E+03    0.11772E-02   -0.79007E-03  5760   0.375E-01    0.182E-01
DAV:   6    -0.513063543064E+03    0.41447E-04   -0.33134E-03  6720   0.214E-01    0.108E-01
DAV:   7    -0.513063318091E+03    0.22497E-03   -0.46855E-04  5728   0.136E-01    0.267E-02
DAV:   8    -0.513063287779E+03    0.30312E-04   -0.22611E-04  5824   0.488E-02    0.180E-02
DAV:   9    -0.513063276567E+03    0.11212E-04   -0.65679E-05  4584   0.312E-02
   1 F= -.51306328E+03 E0= -.51306328E+03  d E =-.404749E-16

K2SeBr6, as DFT relaxed it:
Fm-3m; a 10.355, b 10.355, c 10.355, α 90.0, β 90.0, γ 90.0
K 8c 0.250 0.250 0.750
Se 4a 0.000 0.000 0.000
Br 24e 0.248 0.000 0.000
K has 12 Br at 3.66 Å; Se has 6 Br at 2.57 Å.

The relaxation of K2SeBr6 on the coarser k-mesh, printed by the script:
step   energy/eV  volume/Å³  force/(eV/Å)  pressure/GPa  cycles
   1  -117.96142    288.608        0.0228        -0.548      13
   2  -117.97787    282.874        0.0176        -0.246      10
   3  -117.98235    277.567        0.0032         0.049      11

VASP's OSZICAR for K2SeBr6, on the final 4×4×4 k-mesh:
       N       E                     dE             d eps       ncg     rms          rms(c)
DAV:   1    -0.117982919754E+03   -0.11798E+03   -0.11626E+00   864   0.695E+00    0.669E-01
DAV:   2    -0.117989907100E+03   -0.69873E-02   -0.77366E-02  1320   0.188E+00    0.120E+00
DAV:   3    -0.117989988115E+03   -0.81015E-04   -0.13247E-03   960   0.198E-01    0.126E+00
DAV:   4    -0.117990825960E+03   -0.83785E-03   -0.28305E-03   976   0.330E-01    0.319E-01
DAV:   5    -0.117990701935E+03    0.12402E-03   -0.90606E-04  1136   0.164E-01    0.103E-01
DAV:   6    -0.117990602654E+03    0.99281E-04   -0.20281E-04  1024   0.627E-02    0.963E-02
DAV:   7    -0.117990554637E+03    0.48017E-04   -0.11803E-04  1040   0.515E-02    0.367E-02
DAV:   8    -0.117990553241E+03    0.13967E-05   -0.15947E-05  1208   0.165E-02
   1 F= -.11799055E+03 E0= -.11799055E+03  d E =-.149849E-21

N, as DFT relaxed it:
P42/mnm; a 3.963, b 3.963, c 5.140, α 90.0, β 90.0, γ 90.0
N 4f 0.902 0.902 0.000
N–N contacts of 1.10 Å.

The relaxation of N on the coarser k-mesh, printed by the script:
step  energy/eV  volume/Å³  force/(eV/Å)  pressure/GPa  cycles
   1  -36.09055     89.163        0.7985          0.74       8
   2   -36.0929     87.388        0.8177         0.817       9
   3  -36.09998     82.655        0.3877         0.419       8
   4  -36.10111     82.069        0.0048        -0.115       8
   5  -36.10132     81.142        0.0217        -0.126       8
   6  -36.10168     80.093        0.0029        -0.033       7
   7  -36.10164     80.718        0.0047        -0.097       9

VASP's OSZICAR for N, on the final 8×8×7 k-mesh:
       N       E                     dE             d eps       ncg     rms          rms(c)
DAV:   1    -0.361053631932E+02   -0.36105E+02   -0.62533E-01  2880   0.129E+01    0.654E-01
DAV:   2    -0.361016075842E+02    0.37556E-02   -0.13183E-02  3856   0.107E+00    0.344E-01
DAV:   3    -0.361016013584E+02    0.62258E-05   -0.34395E-03  4232   0.624E-01    0.723E-02
DAV:   4    -0.361016443122E+02   -0.42954E-04   -0.12937E-04  4576   0.113E-01    0.242E-02
DAV:   5    -0.361016557763E+02   -0.11464E-04   -0.96922E-06  3792   0.270E-02    0.373E-03
DAV:   6    -0.361016569984E+02   -0.12221E-05   -0.75123E-07  3240   0.107E-02    0.120E-03
DAV:   7    -0.361016577201E+02   -0.72174E-06   -0.36363E-07  3216   0.700E-03
   1 F= -.36101658E+02 E0= -.36101658E+02  d E =-.258984E-11

The lowest states of the two searches for K2Se9Br5N7O6, in the potential:
group  atoms  Å³/atom  meV/atom
P1        58    24.68       0.0
P1        58    24.69       4.0
P1        58    24.86       4.1
P1        58    24.39       5.1
P1        58    24.48       5.4
P1        58    25.10       5.5
P1        29    23.70      43.3
P1        29    24.18      45.7
P1        58    24.47      45.8
P1        58    24.56      46.5
P1        58    24.59      47.4
P1        58    24.85      47.7

The lowest of them:
P1; a 9.546, b 12.057, c 14.029, α 74.2, β 72.4, γ 71.5
K 0.102 0.851 0.157
K 0.879 0.463 0.677
K 0.591 0.019 0.611
K 0.501 0.719 0.543
Se 0.359 0.953 0.901
Se 0.627 0.578 0.924
Se 0.096 0.424 0.895
Se 0.393 0.353 0.503
Se 0.936 0.563 0.399
Se 0.206 0.183 0.677
Se 0.448 0.152 0.040
Se 0.287 0.495 0.113
Se 0.206 0.151 0.166
Se 0.691 0.647 0.227
Se 0.425 0.055 0.421
Se 0.792 0.843 0.374
Se 0.974 0.322 0.038
Se 0.376 0.155 0.898
Se 0.550 0.475 0.101
Se 0.910 0.829 0.499
Se 0.599 0.348 0.551
Se 0.863 0.483 0.282
Br 0.989 0.623 0.921
Br 0.283 0.357 0.272
Br 0.453 0.623 0.334
Br 0.467 0.945 0.278
Br 0.681 0.741 0.704
Br 0.516 0.427 0.704
Br 0.004 0.313 0.495
Br 0.382 0.615 0.890
Br 0.133 0.890 0.401
Br 0.480 0.840 0.040
N 0.849 0.048 0.656
N 0.828 0.151 0.413
N 0.720 0.147 0.166
N 0.151 0.871 0.763
N 0.837 0.220 0.821
N 0.219 0.627 0.608
N 0.971 0.045 0.631
N 0.876 0.178 0.332
N 0.810 0.065 0.155
N 0.240 0.818 0.710
N 0.814 0.176 0.902
N 0.120 0.589 0.637
N 0.839 0.906 0.959
N 0.886 0.870 0.027
O 0.139 0.067 0.129
O 0.090 0.300 0.128
O 0.190 0.621 0.146
O 0.918 0.715 0.319
O 0.602 0.055 0.407
O 0.387 0.956 0.524
O 0.184 0.948 0.951
O 0.738 0.466 0.874
O 0.330 0.089 0.744
O 0.360 0.207 0.557
O 0.787 0.589 0.493
O 0.154 0.311 0.712
K has 6 to 8 Br/N/O at 2.65–3.70 Å; Se has 0 to 3 Br/O at 1.62–2.44 Å; N–N contacts of 1.10 Å; Se–Se contacts of 2.24–2.48 Å.

The lowest states of the two searches for KSe8Br5N6O5, in the potential:
group  atoms  Å³/atom  meV/atom
P1        50    25.31       0.0
P1        50    24.95       1.2
P1        50    24.57       1.3
P1        50    25.32       1.9
P1        50    25.35       4.0
P1        50    26.03       5.3
P1        25    25.99       5.3
P1        50    25.24       6.9
P1        50    25.28       8.5
P1        50    25.26       9.5
P1        50    25.71       9.7
P1        50    25.89       9.7

The lowest of them:
P1; a 10.844, b 11.039, c 12.519, α 74.0, β 70.0, γ 65.5
K 0.897 0.876 0.942
K 0.560 0.886 0.227
Se 0.168 0.183 0.347
Se 0.301 0.795 0.754
Se 0.464 0.588 0.741
Se 0.691 0.950 0.443
Se 0.646 0.470 0.034
Se 0.523 0.901 0.896
Se 0.929 0.750 0.281
Se 0.423 0.364 0.326
Se 0.101 0.026 0.311
Se 0.533 0.491 0.338
Se 0.964 0.368 0.380
Se 0.814 0.441 0.858
Se 0.722 0.159 0.087
Se 0.208 0.077 0.109
Se 0.971 0.243 0.927
Se 0.211 0.799 0.083
Br 0.697 0.698 0.035
Br 0.925 0.456 0.198
Br 0.366 0.094 0.804
Br 0.734 0.127 0.483
Br 0.382 0.478 0.660
Br 0.351 0.922 0.569
Br 0.354 0.703 0.359
Br 0.706 0.677 0.432
Br 0.337 0.271 0.516
Br 0.660 0.791 0.735
N 0.295 0.460 0.080
N 0.300 0.371 0.053
N 0.064 0.591 0.892
N 0.097 0.482 0.894
N 0.984 0.850 0.687
N 0.022 0.856 0.593
N 0.634 0.231 0.791
N 0.704 0.125 0.798
N 0.028 0.544 0.605
N 0.030 0.594 0.515
N 0.010 0.120 0.693
N 0.985 0.217 0.634
O 0.374 0.985 0.097
O 0.106 0.781 0.222
O 0.143 0.985 0.058
O 0.868 0.135 0.958
O 0.143 0.776 0.998
O 0.609 0.025 0.343
O 0.856 0.824 0.177
O 0.875 0.882 0.365
O 0.605 0.314 0.039
O 0.659 0.059 0.070
K has 7 or 8 Br/N/O at 2.62–3.34 Å; Se has 0 to 3 Br/O at 1.60–2.80 Å; N–N contacts of 1.10 Å; Se–Se contacts of 2.24–2.41 Å.

The lowest states of the two searches for K2Se7Br4N6O4, in the potential:
group  atoms  Å³/atom  meV/atom
P1        46    25.97       0.0
P1        46    25.70       0.4
P1        46    25.31       0.7
P1        46    26.05       1.0
P1        46    26.10       1.9
P1        46    25.90       3.0
P1        46    25.64       9.9
P1        46    25.36      10.5
P1        46    25.97      10.9
P1        46    25.74      11.3
P1        46    26.28      11.7
P1        46    25.93      12.2

The lowest of them:
P1; a 9.157, b 9.472, c 14.895, α 83.9, β 84.9, γ 68.6
K 0.949 0.675 0.531
K 0.683 0.133 0.666
K 0.385 0.357 0.463
K 0.490 0.852 0.387
Se 0.763 0.040 0.418
Se 0.595 0.545 0.584
Se 0.247 0.368 0.691
Se 0.324 0.037 0.975
Se 0.300 0.598 0.127
Se 0.682 0.521 0.034
Se 0.627 0.680 0.906
Se 0.589 0.927 0.947
Se 0.954 0.799 0.007
Se 0.222 0.675 0.977
Se 0.931 0.054 0.015
Se 0.299 0.354 0.151
Se 0.922 0.807 0.265
Se 0.853 0.172 0.875
Br 0.558 0.204 0.112
Br 0.085 0.087 0.782
Br 0.289 0.964 0.128
Br 0.229 0.695 0.369
Br 0.958 0.431 0.037
Br 0.807 0.476 0.696
Br 0.696 0.781 0.200
Br 0.438 0.410 0.790
N 0.542 0.894 0.701
N 0.909 0.823 0.745
N 0.156 0.873 0.589
N 0.996 0.715 0.772
N 0.248 0.900 0.547
N 0.449 0.846 0.711
N 0.705 0.400 0.256
N 0.992 0.238 0.526
N 0.180 0.102 0.333
N 0.045 0.321 0.498
N 0.064 0.177 0.310
N 0.622 0.399 0.313
O 0.365 0.218 0.642
O 0.573 0.088 0.412
O 0.624 0.380 0.547
O 0.664 0.642 0.505
O 0.214 0.510 0.612
O 0.804 0.975 0.523
O 0.826 0.841 0.372
O 0.923 0.970 0.222
K has 6 or 7 Br/N/O at 2.65–3.40 Å; Se has 0 to 3 Br/O at 1.61–2.53 Å; N–N contacts of 1.10 Å; Se–Se contacts of 2.28–2.38 Å.

The lowest states of the two searches for KSe6Br4N5O3, in the potential:
group  atoms  Å³/atom  meV/atom
P1        38    25.50       0.0
P1        38    25.55       0.3
P1        38    25.43       0.4
P1        38    25.38       0.5
P1        38    26.70       0.6
P1        19    25.43       0.7
P1        38    23.64       4.2
P1        38    23.66       4.6
P1        38    23.80       5.3
P1        38    24.09       8.0
P1        38    24.25       8.7
P1        38    24.45       9.7

The lowest of them:
P1; a 4.363, b 13.079, c 17.567, α 103.4, β 95.5, γ 92.0
K 0.035 0.719 0.628
K 0.001 0.649 0.115
Se 0.563 0.426 0.897
Se 0.037 0.223 0.796
Se 0.332 0.109 0.720
Se 0.599 0.704 0.886
Se 0.901 0.571 0.911
Se 0.945 0.365 0.725
Se 0.586 0.434 0.443
Se 0.077 0.185 0.318
Se 0.365 0.092 0.227
Se 0.590 0.684 0.378
Se 0.907 0.572 0.429
Se 0.990 0.351 0.277
Br 0.948 0.261 0.598
Br 0.487 0.798 0.517
Br 0.485 0.496 0.575
Br 0.966 0.986 0.636
Br 0.006 0.290 0.142
Br 0.482 0.773 0.033
Br 0.455 0.436 0.028
Br 0.992 0.987 0.133
N 0.601 0.152 0.956
N 0.007 0.958 0.858
N 0.063 0.891 0.812
N 0.457 0.121 0.994
N 0.702 0.667 0.767
N 0.598 0.045 0.443
N 0.072 0.891 0.318
N 0.040 0.827 0.265
N 0.404 0.070 0.477
N 0.673 0.612 0.260
O 0.558 0.719 0.725
O 0.909 0.612 0.742
O 0.582 0.382 0.739
O 0.514 0.649 0.211
O 0.881 0.555 0.240
O 0.623 0.358 0.291
K has 9 Br/N/O at 2.68–3.61 Å; Se has 0 to 2 Br/N/O at 1.64–2.63 Å; N–N contacts of 1.10 Å; N–O contacts of 1.22–1.24 Å; Se–Se contacts of 2.28–2.50 Å.

The lowest states of the two searches for K2Se8Br6N6O5, in the potential:
group  atoms  Å³/atom  meV/atom
P1        27    26.34       0.0
P1        27    25.75       0.9
P1        27    26.16       3.4
P1        27    26.41       3.4
P1        27    26.39       3.4
P1        27    26.38       3.5
P1        54    25.32      18.4
P1        54    25.58      19.0
P1        54    26.01      19.4
P1        54    25.76      20.0
P1        54    26.72      20.6
P1        54    26.18      21.5

The lowest of them:
P1; a 7.203, b 8.533, c 12.338, α 77.2, β 84.1, γ 74.3
K 0.453 0.083 0.339
K 0.041 0.194 0.570
Se 0.981 0.879 0.420
Se 0.922 0.710 0.973
Se 0.158 0.500 0.078
Se 0.625 0.952 0.627
Se 0.369 0.469 0.653
Se 0.477 0.535 0.461
Se 0.864 0.596 0.832
Se 0.020 0.285 0.146
Br 0.206 0.747 0.686
Br 0.216 0.470 0.381
Br 0.800 0.376 0.287
Br 0.745 0.588 0.569
Br 0.669 0.113 0.764
Br 0.586 0.508 0.908
N 0.414 0.839 0.196
N 0.613 0.121 0.105
N 0.154 0.081 0.833
N 0.732 0.086 0.045
N 0.179 0.092 0.917
N 0.380 0.785 0.129
O 0.830 0.940 0.320
O 0.192 0.385 0.657
O 0.124 0.002 0.400
O 0.432 0.063 0.563
O 0.808 0.003 0.540
K has 6 or 8 Br/N/O at 2.64–3.67 Å; Se has 0 to 3 Br/O at 1.62–2.64 Å; N–N contacts of 1.10 Å; Se–Se contacts of 2.28–2.41 Å.

The lowest states of the two searches for K2Se8Br5N7O4, in the potential:
group  atoms  Å³/atom  meV/atom
P1        52    26.22       0.0
P1        26    26.28       0.3
P1        26    25.54       1.3
P1        26    25.50       1.7
P1        52    25.82       3.3
P1        52    25.82       3.3
P1        52    25.22       3.4
P1        52    25.31       3.5
P1        52    25.29       3.7
P1        52    25.41       3.9
P1        52    25.59       4.5
P1        52    25.31       5.0

The lowest of them:
P1; a 7.589, b 10.248, c 19.059, α 93.4, β 97.1, γ 111.1
K 0.510 0.728 0.771
K 0.909 0.517 0.749
K 0.011 0.227 0.271
K 0.410 0.017 0.248
Se 0.333 0.364 0.738
Se 0.943 0.909 0.904
Se 0.917 0.719 0.966
Se 0.873 0.107 0.636
Se 0.893 0.320 0.588
Se 0.587 0.323 0.578
Se 0.185 0.896 0.832
Se 0.767 0.127 0.742
Se 0.835 0.864 0.238
Se 0.444 0.409 0.404
Se 0.418 0.218 0.466
Se 0.375 0.608 0.135
Se 0.394 0.820 0.087
Se 0.089 0.823 0.078
Se 0.687 0.396 0.332
Se 0.270 0.628 0.242
Br 0.469 0.003 0.922
Br 0.434 0.023 0.704
Br 0.199 0.220 0.838
Br 0.901 0.812 0.701
Br 0.361 0.588 0.588
Br 0.970 0.501 0.422
Br 0.936 0.523 0.204
Br 0.703 0.721 0.338
Br 0.402 0.312 0.201
Br 0.863 0.087 0.088
N 0.168 0.926 0.536
N 0.870 0.322 0.929
N 0.647 0.675 0.551
N 0.872 0.387 0.885
N 0.352 0.550 0.950
N 0.082 0.815 0.540
N 0.426 0.606 0.909
N 0.664 0.427 0.038
N 0.370 0.821 0.427
N 0.149 0.174 0.051
N 0.372 0.887 0.384
N 0.853 0.051 0.451
N 0.586 0.315 0.041
N 0.927 0.106 0.409
O 0.670 0.772 0.524
O 0.175 0.734 0.831
O 0.220 0.472 0.742
O 0.556 0.457 0.771
O 0.172 0.271 0.023
O 0.676 0.233 0.330
O 0.721 0.971 0.242
O 0.058 0.957 0.270
K has 5 or 7 Br/N/O at 2.58–3.59 Å; Se has 0 to 2 Br/O at 1.63–2.44 Å; N–N contacts of 1.10 Å; N–O contacts of 1.12 Å; Se–Se contacts of 2.30–2.46 Å.
